# Excerpts of the magnetic runs: Eu3LuMg

Eu3LuMg is treated as an alloy, with no charges.

Starting structure, polymorph F3 (state F3-1), from a relaxation in r²SCAN+rVV10 that didn't meet its tolerances
atoms  volume (Å³ an atom)
30     36.374

Our DFT code, linear response in r²SCAN+U, polymorph F3, in a first state, with U in = Eu 4.0 eV, cell repeated 2×1×1
Crystal: 60 atoms, lattice volume = 2182.471 Å³
Eu (atom 6 and its equivalents): n₀ = 6.9684, χ₀ = -0.0239 eV⁻¹, χ = -0.0193 eV⁻¹, U = 9.963 eV
Eu (atom 7 and its equivalents): n₀ = 6.9664, χ₀ = -0.0223 eV⁻¹, χ = -0.0184 eV⁻¹, U = 9.492 eV
Eu (atom 8 and its equivalents): n₀ = 6.9673, χ₀ = -0.0220 eV⁻¹, χ = -0.0182 eV⁻¹, U = 9.437 eV
Eu (atom 9 and its equivalents): n₀ = 6.9655, χ₀ = -0.0236 eV⁻¹, χ = -0.0194 eV⁻¹, U = 9.248 eV
Eu (atom 10 and its equivalents): n₀ = 6.9686, χ₀ = -0.0237 eV⁻¹, χ = -0.0192 eV⁻¹, U = 9.841 eV
Eu (atom 11 and its equivalents): n₀ = 6.9691, χ₀ = -0.0224 eV⁻¹, χ = -0.0183 eV⁻¹, U = 9.852 eV
Eu (atom 12 and its equivalents): n₀ = 6.9653, χ₀ = -0.0235 eV⁻¹, χ = -0.0192 eV⁻¹, U = 9.401 eV
Eu (atom 13 and its equivalents): n₀ = 6.9696, χ₀ = -0.0218 eV⁻¹, χ = -0.0179 eV⁻¹, U = 9.926 eV
(the other sites' lines are left out, though they count in each element's mean)

Our DFT code, linear response in r²SCAN+U, polymorph F3, in the lowest state of an earlier search, with U in = Eu 9.61 eV, cell repeated 2×1×1
Crystal: 60 atoms, lattice volume = 2182.471 Å³
The response gave no U.

Mean energy of the shell's filled levels (eV), polymorph F3, and the U at which r²SCAN+U meets HSE06: U in + (HSE06 − at U in) / (at U in + 1 − at U in)
element  measured from    HSE06   at U in  at U in + 1  U (eV)
Eu       the Fermi level  -1.959  -4.538   -5.025       4.32

Our DFT code, linear response in r²SCAN+U, polymorph F3, in the lowest state of the search below, with U in = Eu 4.32 eV, cell repeated 2×1×1
Crystal: 60 atoms, lattice volume = 2182.471 Å³
The response gave no U.

Mean energy of the shell's filled levels (eV), polymorph F3, and the U at which r²SCAN+U meets HSE06: U in + (HSE06 − at U in) / (at U in + 1 − at U in)
element  measured from    HSE06   at U in  at U in + 1  U (eV)
Eu       the Fermi level  -1.959  -2.051   -2.5         4.11

U by element, polymorph F3. The U used comes from the state before the last search, as the mean over that element's sites, and the last column is how far it moves when recalculated in that search's lowest state
element  U used (eV)  from              change (eV)
Eu       4.32         matched to HSE06  -0.21

Occupation-matrix control in r²SCAN+U, polymorph F3, Eu with 7 electrons: 3 of 3 starts converged, and the lowest 3 end within 1 meV an ion of each other
above lowest (eV an ion)  gap (eV)  moments (μB)
0.0000                    0.00      Eu |m| 7.15 to 7.48 Lu |m| 0.16 to 0.17

Our DFT code, U-ramping in r²SCAN+U, polymorph F3 (some columns)
ramp step   1: up U = 0.0000 eV  F+E_penalty+E_count = -258064.44713244 eV  (n_scf = 52, accepted)
ramp step   2: up U = 0.2500 eV  F+E_penalty+E_count = -258064.15759051 eV  (n_scf = 28, accepted)
ramp step   3: up U = 0.5000 eV  F+E_penalty+E_count = -258063.89252752 eV  (n_scf = 25, accepted)
ramp step   4: up U = 1.0000 eV  F+E_penalty+E_count = -258063.42891267 eV  (n_scf = 24, accepted)
ramp step   5: up U = 1.5000 eV  F+E_penalty+E_count = -258063.04202153 eV  (n_scf = 22, accepted)
ramp step   6: up U = 2.2500 eV  F+E_penalty+E_count = -258062.57576081 eV  (n_scf = 22, accepted)
ramp step   7: up U = 3.0000 eV  F+E_penalty+E_count = -258062.21206357 eV  (n_scf = 20, accepted)
ramp step   8: up U = 3.7500 eV  F+E_penalty+E_count = -258061.92183007 eV  (n_scf = 19, accepted)
ramp step   9: up U = 4.3200 eV  F+E_penalty+E_count = -258061.73770202 eV  (n_scf = 18, accepted)

The routes to the ground state at that U, polymorph F3. Each is named for its start, which the run is free to leave. The fillings tried have the nominal charge's count of electrons, or one within an electron of it. Where none of them beat the state that the search began with, an element's lowest filling is that state's
route                          E (eV)         gap (eV)  moments (μB)
lowest of all                  -258061.66913  0.0       Eu |m| 7.15 to 7.48 Lu +0.16,+0.17,+0.17,+0.17,+0.17,+0.17
each element's lowest filling  -258061.66905  0.0       Eu |m| 7.15 to 7.48 Lu +0.16,+0.17,+0.17,+0.17,+0.17,+0.17
Our code's search              -258061.66906  0.0       Eu |m| 7.15 to 7.48 Lu +0.16,+0.17,+0.17,+0.17,+0.17,+0.17
U-ramping                      -258061.66906  0.0       Eu |m| 7.15 to 7.48 Lu +0.16,+0.17,+0.17,+0.17,+0.17,+0.17

The state that goes on, after relaxation of the cell and atoms in r²SCAN+U+D4, polymorph F3
state      atoms  volume (Å³ an atom)  space group  E (eV)         gap (eV)  moments (μB)
filling 1  30     38.052               Ama2         -258063.70157  0.0       Eu |m| 7.15 to 7.56 Lu +0.17,+0.18,+0.19,+0.17,+0.18,+0.19

The primitive cell to which the supercells and wavevectors below refer, and its spins, polymorph F3
a =  -5.5369   0.0002  -0.0000  (Å; length 5.537)
b =  -0.0002   5.7731  -0.0005  (Å; length 5.773)
c =  -0.0002  -2.8834 -35.7125  (Å; length 35.829)
element  fractional position   moment (μB)
Eu       0.2499 0.7877 0.0751  +7.19
Eu       0.2492 0.1025 0.7139  +7.47
Eu       0.2495 0.6480 0.7951  +7.43
Eu       0.2493 0.5699 0.6324  +7.48
Eu       0.2500 0.7292 0.9572  +7.15
Eu       0.2496 0.0049 0.5511  +7.22
Eu       0.2499 0.1885 0.8758  +7.46
Eu       0.2497 0.8485 0.2372  +7.23
Eu       0.2498 0.3296 0.1562  +7.56
Eu       0.7498 0.2879 0.0752  +7.19
Eu       0.7503 0.6109 0.7139  +7.47
Eu       0.7501 0.1468 0.7951  +7.43
Eu       0.7502 0.0625 0.6324  +7.48
Eu       0.7497 0.2292 0.9572  +7.15
Eu       0.7497 0.5456 0.5510  +7.22
Eu       0.7498 0.6873 0.8758  +7.46
Eu       0.7498 0.3901 0.2371  +7.23
Eu       0.7497 0.8275 0.1562  +7.56

Collinear spin orders in r²SCAN+U, polymorph F3: the lowest 14 of 44, each against parallel spins in its own supercell (rows of the matrix on the primitive cell)
supercell    spins                                 above parallel (meV a primitive cell)  gap (eV)
100/010/001  duuuuuuddduuuuuudd                    124.458                                0.00
100/010/001  ddududuudddududuud                    233.330                                0.00
100/010/001  udduddduuudddddduu                    337.242                                0.00
100/010/001  duuudddudduuddddud                    358.535                                0.00
100/010/001  dduddududdduddudud                    439.556                                0.00
100/010/001  duuuududdduuuuduud                    443.458                                0.00
101/010/002  uudududuuududdduuuduuuududdduuuududd  469.791                                0.00
101/010/002  uddduddduduuudddddduuuddudduddduuuuu  500.605                                0.00
100/010/001  ddduuudduddduuuduu                    517.231                                0.00
110/020/001  ddddduuudududduuduuuududdduduuuudduu  521.526                                0.00
100/010/001  uuudddddduuuududdd                    523.875                                0.00
110/020/001  duuuuuududuuuuuduuuddddudududdddduud  534.956                                0.00
100/011/002  ddududuudduudududduuuududduuddududdu  540.129                                0.00
110/020/001  duddudduuududduuudududduudduuduuduud  549.453                                0.00

The order that is called the lowest from here on, polymorph F3
uuuuuuuuuuuuuuuuuu in 100/010/001

Orders of polymorph F3 that are left out of that ranking and of the fit
supercell    spins                                 above parallel (meV a primitive cell)  why
100/011/002  udduuduuuuuudduuuuuuuddudddudduudddd  330.374                                It lies far off the others' fit, as when an f shell's orbitals turn.

Heisenberg fit, E = −Σ J s·s′ over pairs of unit spins within 11.75 Å, polymorph F3: 44 orders, rms energy 936.442 meV, rms miss of an order that is left out 81.397 meV
pair   distance (Å)  pairs a cell  J (meV)         error (meV)
Eu–Eu  3.83–4.03     61            11.743          0.682
Eu–Eu  4.03–4.21     33            12.965          1.506
Eu–Eu  5.54–5.54     18            -7.271          1.278
Eu–Eu  5.77–5.82     36            -4.609          0.957
Eu–Eu  6.83–7.03     98            -1.011          0.592
Eu–Eu  7.03–7.15     62            -0.337          0.586
Eu–Eu  7.63–7.68     16            not determined
Eu–Eu  8.00–8.19     70            not determined
Eu–Eu  8.20–8.26     6             not determined
Eu–Eu  8.72–8.87     68            not determined
Eu–Eu  9.00–9.18     82            not determined
Eu–Eu  9.22–9.32     10            not determined
Eu–Eu  9.46–9.58     32            not determined
Eu–Eu  9.75–9.95     48            not determined
Eu–Eu  10.00–10.02   14            not determined
Eu–Eu  10.46–10.65   108           not determined
Eu–Eu  10.66–10.81   144           not determined
Eu–Eu  10.87–10.94   20            not determined
Eu–Eu  11.07–11.22   28            not determined
Eu–Eu  11.43–11.61   46            not determined

Our DFT code, HSE06, polymorph F3, the lowest order, run in supercell 100/010/001
Crystal: 30 atoms, lattice volume = 1141.565 Å³
Magnetization: 138.7326 μB (327.3663 up, 188.6337 down)
Absolute magnetization: 138.7647 μB (∫|ρ↑−ρ↓|, with the PAW one-centre terms)
E sigma→0 (E₀):  -257775.747612 eV

Our DFT code, HSE06, polymorph F3, a rival (duuuuuuddduuuuuudd in 100/010/001), run in supercell 100/010/001
Crystal: 30 atoms, lattice volume = 1141.565 Å³
Magnetization: 46.2874 μB (281.1437 up, 234.8563 down)
Absolute magnetization: 137.6144 μB (∫|ρ↑−ρ↓|, with the PAW one-centre terms)
E sigma→0 (E₀):  -257775.607411 eV


Classical Monte Carlo on the fitted couplings, without anisotropy, polymorph F3. Those that aren't determined keep the damped fit's own values. The order parameter m is the root of the spins' share in their strongest wavevector, and the other columns are the largest cell's. χ is from the net moment's mean square with nothing subtracted, so in a cell with a net moment it grows with the cell
T (K)  m, 1296 spins  m, 2304 spins  m, 4320 spins  C (k_B a spin)  χ (μB/T a spin)  net moment / saturation  wavevector
29.7   0.720          0.716          0.672          0.94            2.82             0.037                    0.083 0 0
39.4   0.605          0.661          0.694          1.13            3.64             0.050                    0.083 0 0
50     0.593          0.634          0.631          1.10            2.79             0.048                    0.083 0 0
64.7   0.546          0.637          0.594          1.31            2.65             0.053                    0.083 0 0
80     0.611          0.606          0.599          1.15            2.52             0.058                    0.083 0 0
106    0.537          0.483          0.463          1.23            2.31             0.064                    0.083 0 0
141    0.422          0.400          0.337          1.50            6.44             0.126                    0.083 0 0
174    0.334          0.287          0.221          1.60            2.2              0.079                    0.083 0 0.5
231    0.236          0.184          0.141          0.93            0.521            0.044                    0.083 0 0.5
300    0.205          0.159          0.119          0.56            0.179            0.029                    0.167 0 0
379    0.195          0.149          0.112          0.31            0.0934           0.024                    0.167 0.1 0

Peaks in that Monte Carlo, polymorph F3
spins  peak of m's variance (K)  maximum of smoothed C (K)  its height (k_B a spin)
1296   52.39                     162                        1.46
2304   106.12                    174                        1.47
4320   97.5                      174                        1.46
peak of m's variance for 8 sets of couplings drawn from the fit's errors, each cooled through half as many temperatures, 1296 spins (K): 92.38, 78.86, 85.87, 98.51, 95.84, 46.17, 83.01, 45.09
their standard deviation (K): 21.14
m at the lowest temperature (2 K), from the smallest cell to the largest: 0.693, 0.730, 0.786
the largest cell's strongest wavevector at the 32 temperatures below the peak: 0.083 0 0.5 at 17; 0.083 0 0 at 15
its highest m there: 0.891
changes of that wavevector where m > 0.7: 25.78–31.88 K, [0.083, 0.0, 0.5] to [0.083, 0.0, 0.0]

The lowest order after its own relaxation in r²SCAN+U+D4, polymorph F3
state         atoms  volume (Å³ an atom)  space group  E (eV)         gap (eV)  moments (μB)
lowest order  30     38.218               Ama2         -258063.71051  0.0       Eu |m| 7.17 to 7.55 Lu +0.18,+0.17,+0.20,+0.17,+0.17,+0.20


Our DFT code, the lowest of the runs with spin–orbit coupling, polymorph F3. Fully relativistic potentials give this energy a zero of its own.
Magnetization: |M| = 145.5880 μB,  M = (-0.0000, -0.0006, +145.5880) μB
E sigma→0 (E₀):  -257585.613954 eV
Magnetization: |M| = 145.5874 μB,  M = (-0.0000, -0.0006, +145.5874) μB
E sigma→0 (E₀):  -257585.613957 eV
--- Hubbard shell moments (per corrected site; Tr N in electrons; μ in μ_B) ---
  shell 0 (Eu): Tr N=6.9740  μ_S=(-0.0000, -0.0000, +6.9495)  μ_L=(+0.0000, +0.0002, -0.0012)  μ=(+0.0000, +0.0002, +6.9482)
  shell 1 (Eu): Tr N=6.9737  μ_S=(+0.0000, +0.0000, +6.9523)  μ_L=(-0.0000, +0.0000, -0.0002)  μ=(-0.0000, +0.0000, +6.9520)
  shell 2 (Eu): Tr N=6.9724  μ_S=(-0.0000, -0.0001, +6.9509)  μ_L=(+0.0000, +0.0007, -0.0008)  μ=(+0.0000, +0.0006, +6.9502)
  shell 3 (Eu): Tr N=6.9718  μ_S=(+0.0000, +0.0000, +6.9504)  μ_L=(-0.0000, +0.0000, -0.0009)  μ=(-0.0000, +0.0000, +6.9494)
  shell 4 (Eu): Tr N=6.9750  μ_S=(-0.0000, +0.0000, +6.9504)  μ_L=(+0.0000, +0.0000, -0.0007)  μ=(+0.0000, +0.0000, +6.9497)
  (the other shells' lines are left out)



On the structure relaxed in r2SCAN+D4 with a U on the f shells, polymorph F3 (30 atoms, Ama2, 38.218 Å³ an atom). The gaps are between the points of a coarse k-mesh, and so are upper limits
method and order                                  E (eV)         gap (eV)  net moment (μB)  moments (μB)
r2SCAN+D4 with a U on the f shells, lowest order  not converged                             none
HSE06+D4, lowest order                            not converged                             none

The lowest order's own cell after that relaxation, and its moments over 0.3 μB, polymorph F3
a =  -5.5314  -0.0001   0.0000  (Å; length 5.531)
b =   0.0001   5.7594  -0.0006  (Å; length 5.759)
c =   0.0001  -2.8764 -35.9890  (Å; length 36.104)
element  fractional position   moment (μB)
Eu       0.2498 0.7880 0.0758  +7.19
Eu       0.2496 0.0937 0.7131  +7.45
Eu       0.2495 0.6561 0.7957  +7.46
Eu       0.2497 0.5742 0.6313  +7.48
Eu       0.2498 0.7292 0.9581  +7.17
Eu       0.2498 0.0045 0.5500  +7.23
Eu       0.2497 0.1903 0.8765  +7.49
Eu       0.2498 0.8505 0.2373  +7.23
Eu       0.2498 0.3303 0.1566  +7.55
Eu       0.7497 0.2883 0.0758  +7.19
Eu       0.7499 0.6190 0.7131  +7.45
Eu       0.7500 0.1399 0.7957  +7.46
Eu       0.7497 0.0563 0.6313  +7.48
Eu       0.7498 0.2308 0.9581  +7.17
Eu       0.7498 0.5450 0.5499  +7.23
Eu       0.7498 0.6875 0.8765  +7.49
Eu       0.7498 0.3887 0.2373  +7.23
Eu       0.7497 0.8275 0.1566  +7.55
